# Searches of neighbouring compositions: Ba3Ta4Ga13

DFT here is VASP in r²SCAN+rVV10. “The potential” is a learned interatomic potential.

Ta4Ga9, as DFT relaxed it:
C2/m; a 9.413, b 3.732, c 11.833, α 90.0, β 100.9, γ 90.0
Ta 4i 0.885 0.500 0.850
Ta 4i 0.838 0.000 0.446
Ga 2a 0.000 0.000 0.000
Ga 4i 0.693 0.000 0.923
Ga 4i 0.915 0.000 0.224
Ga 4i 0.701 0.500 0.310
Ga 4i 0.533 0.000 0.386
Ta has 12 neighbours at 2.64–3.08 Å; Ga has 4 to 10 neighbours at 2.62–3.03 Å (uncounted ones from 2.69).

The relaxation of Ta4Ga9 on the coarser k-mesh, printed by the script:
step   energy/eV  volume/Å³  force/(eV/Å)  pressure/GPa  cycles
   1  -304.82411    206.942        0.2616        -2.153      31
   2  -304.85304    203.979        0.2166         0.151      18
   3  -304.85684    203.524         0.122        -0.013      25
   4  -304.85905    203.754        0.0139         0.123      22
   5  -304.85912    203.968        0.0116        -0.196      22
   6  -304.85903    203.799        0.0058        -0.578      45
   7  -304.77522    198.574        0.2561          4.29      23
   8  -304.85783    203.182        0.0124         0.569      13
   9  -304.85872    203.489        0.0035         0.257      30
  10  -304.85893    203.585         0.001          0.26      30
  11  -304.85914    204.114        0.0051        -0.163      30
  12   -304.8592    203.912        0.0089        -0.561      40
  13  -304.77522    198.147         0.066         4.696      19
  14  -304.85826    203.281        0.0136        -0.364      22
  15  -304.84769    201.756        0.0501         1.838      16
  16  -304.85718    203.024        0.0088         0.701       5
  17  -304.85918    203.912        0.0015         -0.04      28
  18  -304.85881    203.912        0.1309        -0.314      25
  19  -304.85949    203.404        0.0872         0.423      17
  20  -304.86106    203.769        0.0083         0.217      22
  21  -304.86106    204.125         0.003        -0.088      23

VASP's OSZICAR for Ta4Ga9, on the final 10×7×3 k-mesh:
       N       E                     dE             d eps       ncg     rms          rms(c)
DAV:   1    -0.306860069426E+03   -0.30686E+03   -0.12440E+01 34890   0.426E+01    0.532E+01
DAV:   2    -0.306933916191E+03   -0.73847E-01   -0.26080E+01 36843   0.221E+01    0.431E+01
DAV:   3    -0.305873379850E+03    0.10605E+01   -0.18902E+01 37104   0.182E+01    0.308E+01
DAV:   4    -0.304843698323E+03    0.10297E+01   -0.95052E+00 33270   0.188E+01    0.665E+00
DAV:   5    -0.304829301356E+03    0.14397E-01   -0.16824E+00 30906   0.714E+00    0.645E+00
DAV:   6    -0.304873616313E+03   -0.44315E-01   -0.38344E-01 33981   0.326E+00    0.871E+00
DAV:   7    -0.304875558778E+03   -0.19425E-02   -0.14745E-02 38004   0.954E-01    0.820E+00
DAV:   8    -0.304869306330E+03    0.62524E-02   -0.90082E-03 29580   0.214E+00    0.975E+00
DAV:   9    -0.304867012813E+03    0.22935E-02   -0.44253E-02 33054   0.181E+00    0.126E+01
DAV:  10    -0.304866386359E+03    0.62645E-03   -0.48114E-03 35304   0.532E-01    0.138E+01
DAV:  11    -0.304866782219E+03   -0.39586E-03   -0.18457E-03 33054   0.865E-01    0.151E+01
DAV:  12    -0.304866949285E+03   -0.16707E-03   -0.23098E-03 40335   0.389E-01    0.170E+01
DAV:  13    -0.304867034617E+03   -0.85332E-04   -0.63248E-04 34017   0.390E-01    0.172E+01
DAV:  14    -0.304867216483E+03   -0.18187E-03   -0.10038E-02 33072   0.771E-01    0.138E+01
DAV:  15    -0.304865875736E+03    0.13407E-02   -0.70175E-03 33117   0.973E-01    0.106E+01
DAV:  16    -0.304871626499E+03   -0.57508E-02   -0.69077E-02 33072   0.237E+00    0.620E+00
DAV:  17    -0.304872309740E+03   -0.68324E-03   -0.65686E-03 31053   0.488E-01    0.620E+00
DAV:  18    -0.304872357422E+03   -0.47682E-04   -0.66058E-04 40875   0.911E-02    0.626E+00
DAV:  19    -0.304872219586E+03    0.13784E-03   -0.94167E-04 33072   0.227E-01    0.606E+00
DAV:  20    -0.304872088317E+03    0.13127E-03   -0.14894E-03 33666   0.412E-01    0.607E+00
DAV:  21    -0.304872055942E+03    0.32375E-04   -0.21814E-04 36330   0.124E-01    0.609E+00
DAV:  22    -0.304870831151E+03    0.12248E-02   -0.70372E-03 33072   0.671E-01    0.576E+00
DAV:  23    -0.304871154091E+03   -0.32294E-03   -0.57258E-04 41325   0.146E-01    0.600E+00
DAV:  24    -0.304873076683E+03   -0.19226E-02   -0.31257E-03 33072   0.319E-01    0.730E+00
DAV:  25    -0.304872854226E+03    0.22246E-03   -0.19915E-04 31896   0.101E-01    0.720E+00
DAV:  26    -0.304873895315E+03   -0.10411E-02   -0.30192E-04 34170   0.166E-01    0.770E+00
DAV:  27    -0.304873920947E+03   -0.25632E-04   -0.47078E-04 33201   0.269E-01    0.764E+00
DAV:  28    -0.304873350729E+03    0.57022E-03   -0.84334E-04 36006   0.326E-01    0.719E+00
DAV:  29    -0.304874725930E+03   -0.13752E-02   -0.59517E-04 42072   0.184E-01    0.787E+00
DAV:  30    -0.304874765111E+03   -0.39181E-04   -0.19672E-04 34908   0.212E-01    0.782E+00
DAV:  31    -0.304875073004E+03   -0.30789E-03   -0.12699E-03 33072   0.669E-01    0.770E+00
DAV:  32    -0.304875453515E+03   -0.38051E-03   -0.57930E-04 31362   0.156E-01    0.779E+00
DAV:  33    -0.304875028880E+03    0.42463E-03   -0.15428E-04 31830   0.250E-01    0.761E+00
DAV:  34    -0.304870650713E+03    0.43782E-02   -0.58577E-03 33072   0.110E+00    0.521E+00
DAV:  35    -0.304869134640E+03    0.15161E-02   -0.65347E-03 34098   0.118E+00    0.399E+00
DAV:  36    -0.304868055485E+03    0.10792E-02   -0.36135E-03 33522   0.546E-01    0.302E+00
DAV:  37    -0.304867890841E+03    0.16464E-03   -0.10927E-03 37716   0.509E-01    0.208E+00
DAV:  38    -0.304867938277E+03   -0.47436E-04   -0.64940E-04 35979   0.313E-01    0.202E+00
DAV:  39    -0.304867629922E+03    0.30836E-03   -0.70109E-04 32937   0.525E-01    0.109E+00
DAV:  40    -0.304867710281E+03   -0.80359E-04   -0.75111E-04 34260   0.374E-01    0.561E-01
DAV:  41    -0.304867804552E+03   -0.94271E-04   -0.29248E-04 37491   0.133E-01    0.386E-01
DAV:  42    -0.304867705647E+03    0.98905E-04   -0.51031E-05 29589   0.791E-02    0.256E-01
DAV:  43    -0.304867688488E+03    0.17158E-04   -0.20034E-05 24459   0.141E-01    0.127E-01
DAV:  44    -0.304867666880E+03    0.21609E-04   -0.32043E-05 26484   0.811E-02    0.120E-01
DAV:  45    -0.304867661527E+03    0.53526E-05   -0.15670E-05 21201   0.274E-02    0.940E-02
DAV:  46    -0.304867655615E+03    0.59118E-05   -0.12364E-06 14226   0.234E-02    0.750E-02
DAV:  47    -0.304867640404E+03    0.15211E-04   -0.40738E-06 15306   0.368E-02    0.448E-02
DAV:  48    -0.304867648637E+03   -0.82328E-05   -0.20616E-06 13344   0.104E-02    0.451E-02
DAV:  49    -0.304867659159E+03   -0.10522E-04   -0.64153E-07 13281   0.135E-02    0.471E-02
DAV:  50    -0.304867659379E+03   -0.22070E-06   -0.14676E-06 13200   0.196E-02
   1 F= -.30486766E+03 E0= -.30486107E+03  d E =-.131810E-01

Ta4Ga7, as DFT relaxed it:
Cm; a 9.398, b 3.686, c 10.277, α 90.0, β 101.2, γ 90.0
Ta 2a 0.734 0.000 0.071
Ta 2a 0.959 0.500 0.191
Ta 2a 0.811 0.000 0.725
Ta 2a 0.899 0.000 0.383
Ga 2a 0.801 0.500 0.910
Ga 2a 0.547 0.000 0.811
Ga 2a 0.685 0.500 0.267
Ga 2a 0.624 0.000 0.458
Ga 2a 0.847 0.500 0.550
Ga 2a 0.510 0.500 0.999
Ga 2a 0.582 0.500 0.637
Ta has 11 to 14 neighbours at 2.63–3.69 Å (uncounted ones from 2.97); Ga has 4 to 10 neighbours at 2.63–3.15 Å (uncounted ones from 2.70).

The relaxation of Ta4Ga7 on the coarser k-mesh, printed by the script:
step   energy/eV  volume/Å³  force/(eV/Å)  pressure/GPa  cycles
   1  -282.29213    176.833        0.1869        -2.061      59
   2  -282.31826    174.535        0.0424         0.137      12
   3  -282.31861    174.632        0.0111         0.001      39

VASP's OSZICAR for Ta4Ga7, on the final 10×7×4 k-mesh:
       N       E                     dE             d eps       ncg     rms          rms(c)
DAV:   1    -0.282487729813E+03   -0.28249E+03   -0.48902E+00 33088   0.218E+01    0.737E+01
DAV:   2    -0.282423100638E+03    0.64629E-01   -0.20138E+00 39608   0.151E+01    0.484E+01
DAV:   3    -0.284379493055E+03   -0.19564E+01   -0.66048E+00 38856   0.204E+01    0.755E+00
DAV:   4    -0.282149599743E+03    0.22299E+01   -0.37127E+00 39688   0.142E+01    0.326E+00
DAV:   5    -0.282324360840E+03   -0.17476E+00   -0.71850E-01 34472   0.516E+00    0.400E+00
DAV:   6    -0.282338445306E+03   -0.14084E-01   -0.12271E-01 36640   0.202E+00    0.676E+00
DAV:   7    -0.282338778107E+03   -0.33280E-03   -0.16820E-02 34280   0.291E+00    0.662E+00
DAV:   8    -0.282338786254E+03   -0.81473E-05   -0.36660E-02 35104   0.126E+00    0.513E+00
DAV:   9    -0.282337264646E+03    0.15216E-02   -0.50644E-03 40096   0.689E-01    0.491E+00
DAV:  10    -0.282336802074E+03    0.46257E-03   -0.18548E-03 36480   0.355E-01    0.460E+00
DAV:  11    -0.282336351068E+03    0.45101E-03   -0.66121E-04 36232   0.323E-01    0.403E+00
DAV:  12    -0.282336121870E+03    0.22920E-03   -0.24625E-04 33088   0.204E-01    0.382E+00
DAV:  13    -0.282332833444E+03    0.32884E-02   -0.96913E-03 36352   0.129E+00    0.184E+00
DAV:  14    -0.282334371297E+03   -0.15379E-02   -0.49089E-03 36344   0.731E-01    0.195E+00
DAV:  15    -0.282334420105E+03   -0.48808E-04   -0.33247E-04 37888   0.112E-01    0.208E+00
DAV:  16    -0.282334431199E+03   -0.11094E-04   -0.40620E-05 33712   0.341E-02    0.213E+00
DAV:  17    -0.282333983075E+03    0.44812E-03   -0.67939E-05 35400   0.135E-01    0.162E+00
DAV:  18    -0.282333160799E+03    0.82228E-03   -0.58727E-04 36352   0.297E-01    0.520E-01
DAV:  19    -0.282332869028E+03    0.29177E-03   -0.33979E-04 42680   0.141E-01    0.382E-01
DAV:  20    -0.282332869771E+03   -0.74374E-06   -0.42825E-05 29640   0.510E-02    0.388E-01
DAV:  21    -0.282332819850E+03    0.49921E-04   -0.24205E-05 28432   0.264E-02    0.595E-01
DAV:  22    -0.282332766113E+03    0.53738E-04   -0.35094E-05 35808   0.887E-02    0.776E-01
DAV:  23    -0.282332850307E+03   -0.84195E-04   -0.65716E-05 33896   0.565E-02    0.377E-01
DAV:  24    -0.282332886779E+03   -0.36471E-04   -0.13199E-05 26192   0.461E-02    0.232E-01
DAV:  25    -0.282332935205E+03   -0.48426E-04   -0.17596E-05 26488   0.408E-02    0.893E-02
DAV:  26    -0.282332935988E+03   -0.78303E-06   -0.26751E-06 19328   0.150E-02
   1 F= -.28233294E+03 E0= -.28232617E+03  d E =-.135398E-01

Ba2Ta4Ga13, as DFT relaxed it:
R3c; a 9.782, b 9.782, c 27.265, α 90.0, β 90.0, γ 120.0
Ba 6a 0.000 0.000 0.327
Ba 6a 0.333 0.667 0.126
Ta 18b 0.674 0.896 0.227
Ta 6a 0.000 0.000 0.194
Ga 18b 0.704 0.749 0.146
Ga 6a 0.333 0.667 0.258
Ga 18b 0.622 0.715 0.309
Ga 18b 0.714 0.895 0.050
Ga 18b 0.565 0.043 0.070
Ba has 4 or 5 neighbours at 3.34–3.63 Å (uncounted ones from 3.46); Ta has 12 or 14 neighbours at 2.61–4.02 Å; Ga has 5 to 8 neighbours at 2.58–3.58 Å (uncounted ones from 2.66).

The relaxation of Ba2Ta4Ga13 on the coarser k-mesh, printed by the script:
step   energy/eV  volume/Å³  force/(eV/Å)  pressure/GPa  cycles
   1  -810.20334    760.615        0.2332        -1.365       5
   2  -810.19492    745.504        0.2322         0.316      25
   3  -810.34891    752.201        0.2067         0.262      26
   4  -810.36404    753.866        0.1058        -0.163      16
   5  -810.37577    753.152        0.0181          0.01      22

VASP's OSZICAR for Ba2Ta4Ga13, on the final 4×5×4 k-mesh:
       N       E                     dE             d eps       ncg     rms          rms(c)
DAV:   1    -0.811426668430E+03   -0.81143E+03   -0.21629E+01 29268   0.197E+01    0.108E+02
DAV:   2    -0.810171304144E+03    0.12554E+01   -0.68183E+00 35772   0.133E+01    0.605E+01
DAV:   3    -0.810412249544E+03   -0.24095E+00   -0.19645E+00 30360   0.118E+01    0.179E+01
DAV:   4    -0.810404715137E+03    0.75344E-02   -0.11400E+00 40692   0.653E+00    0.873E+00
DAV:   5    -0.810450617048E+03   -0.45902E-01   -0.38142E-01 33768   0.195E+00    0.114E+01
DAV:   6    -0.810469963282E+03   -0.19346E-01   -0.10840E-01 38688   0.161E+00    0.133E+01
DAV:   7    -0.810482561070E+03   -0.12598E-01   -0.60953E-02 44016   0.667E-01    0.132E+01
DAV:   8    -0.810477209198E+03    0.53519E-02   -0.63647E-02 36432   0.171E+00    0.109E+01
DAV:   9    -0.810467173738E+03    0.10035E-01   -0.35687E-02 29484   0.847E-01    0.975E+00
DAV:  10    -0.810471429439E+03   -0.42557E-02   -0.55395E-03 37860   0.395E-01    0.123E+01
DAV:  11    -0.810457566672E+03    0.13863E-01   -0.17017E-02 31608   0.722E-01    0.856E+00
DAV:  12    -0.810453687191E+03    0.38795E-02   -0.70814E-03 36192   0.546E-01    0.644E+00
DAV:  13    -0.810450185888E+03    0.35013E-02   -0.19401E-03 29676   0.309E-01    0.533E+00
DAV:  14    -0.810450853321E+03   -0.66743E-03   -0.73323E-04 36252   0.179E-01    0.549E+00
DAV:  15    -0.810453687624E+03   -0.28343E-02   -0.50397E-04 34104   0.186E-01    0.687E+00
DAV:  16    -0.810448752039E+03    0.49356E-02   -0.13348E-03 30276   0.330E-01    0.494E+00
DAV:  17    -0.810441323175E+03    0.74289E-02   -0.80794E-03 35328   0.504E-01    0.475E-01
DAV:  18    -0.810442414406E+03   -0.10912E-02   -0.14930E-03 33924   0.143E-01    0.918E-01
DAV:  19    -0.810441729404E+03    0.68500E-03   -0.48182E-04 37800   0.829E-02    0.375E-01
DAV:  20    -0.810441687863E+03    0.41541E-04   -0.10301E-04 26580   0.421E-02    0.353E-01
DAV:  21    -0.810441688627E+03   -0.76342E-06   -0.98735E-06 17748   0.185E-02
   1 F= -.81044169E+03 E0= -.81041601E+03  d E =-.513541E-01

Ta5Ga13, as DFT relaxed it:
Cmmm; a 3.753, b 39.976, c 3.742, α 90.0, β 90.0, γ 90.0
Ta 4i 0.000 0.608 0.000
Ta 4j 0.000 0.784 0.500
Ta 2d 0.000 0.000 0.500
Ga 4i 0.000 0.945 0.000
Ga 4i 0.000 0.836 0.000
Ga 4i 0.000 0.728 0.000
Ga 2b 0.500 0.000 0.000
Ga 4j 0.500 0.945 0.500
Ga 4j 0.500 0.835 0.500
Ga 4j 0.500 0.612 0.500
Ta has 12 or 16 neighbours at 2.65–3.75 Å (uncounted ones from 3.74); Ga has 4 or 8 neighbours at 2.56–2.94 Å (uncounted ones from 2.81).

The relaxation of Ta5Ga13 on the coarser k-mesh, printed by the script:
step   energy/eV  volume/Å³  force/(eV/Å)  pressure/GPa  cycles
   1  -400.77189     282.28        0.1368        -0.722       5
   2   -400.7889     280.48        0.0308         0.097      28
   3  -400.78951    280.683        0.0059         0.014       5

VASP's OSZICAR for Ta5Ga13, on the final 9×9×2 k-mesh:
DAV:   3    -0.364892516320E+03   -0.89468E+03   -0.86763E+03 14330   0.406E+02
DAV:   4    -0.453257429710E+03   -0.88365E+02   -0.86131E+02 18230   0.132E+02
DAV:   5    -0.456251664759E+03   -0.29942E+01   -0.29633E+01 20920   0.222E+01
DAV:   6    -0.456426342242E+03   -0.17468E+00   -0.17456E+00 26680   0.355E+00    0.508E+01
DAV:   7    -0.403415687837E+03    0.53011E+02   -0.79818E+00 17800   0.210E+01    0.491E+01
DAV:   8    -0.400517007689E+03    0.28987E+01   -0.66052E+00 21240   0.883E+00    0.425E+01
DAV:   9    -0.409307954127E+03   -0.87909E+01   -0.56558E+01 19070   0.202E+01    0.253E+01
DAV:  10    -0.400665718346E+03    0.86422E+01   -0.37243E+01 19450   0.184E+01    0.119E+01
DAV:  11    -0.402629790830E+03   -0.19641E+01   -0.76580E+00 20630   0.155E+01    0.892E+00
DAV:  12    -0.400662227114E+03    0.19676E+01   -0.57321E+00 19030   0.682E+00    0.596E+00
DAV:  13    -0.400771816318E+03   -0.10959E+00   -0.61154E-01 16950   0.276E+00    0.604E+00
DAV:  14    -0.400775622625E+03   -0.38063E-02   -0.12283E-01 25470   0.866E-01    0.878E+00
DAV:  15    -0.400746080939E+03    0.29542E-01   -0.20286E-01 19060   0.368E+00    0.961E+00
DAV:  16    -0.400746676165E+03   -0.59523E-03   -0.56577E-02 17340   0.134E+00    0.994E+00
DAV:  17    -0.400759051514E+03   -0.12375E-01   -0.94928E-02 17220   0.204E+00    0.979E+00
DAV:  18    -0.400801327925E+03   -0.42276E-01   -0.98060E-02 22560   0.248E+00    0.743E+00
DAV:  19    -0.400801288070E+03    0.39854E-04   -0.29150E-02 21650   0.842E-01    0.834E+00
DAV:  20    -0.400800848503E+03    0.43957E-03   -0.19745E-03 23190   0.211E-01    0.858E+00
DAV:  21    -0.400802426983E+03   -0.15785E-02   -0.82878E-04 19300   0.334E-01    0.861E+00
DAV:  22    -0.400807656270E+03   -0.52293E-02   -0.54669E-03 18140   0.719E-01    0.860E+00
DAV:  23    -0.400806221425E+03    0.14348E-02   -0.39509E-03 22590   0.449E-01    0.829E+00
DAV:  24    -0.400805591099E+03    0.63033E-03   -0.67624E-04 19510   0.138E-01    0.806E+00
DAV:  25    -0.400805998702E+03   -0.40760E-03   -0.99656E-05 19590   0.425E-02    0.800E+00
DAV:  26    -0.400805146879E+03    0.85182E-03   -0.17940E-04 16070   0.982E-02    0.815E+00
DAV:  27    -0.400802037299E+03    0.31096E-02   -0.40550E-04 17530   0.308E-01    0.767E+00
DAV:  28    -0.400792844665E+03    0.91926E-02   -0.35277E-03 17920   0.100E+00    0.612E+00
DAV:  29    -0.400793326274E+03   -0.48161E-03   -0.12862E-03 24230   0.308E-01    0.603E+00
DAV:  30    -0.400793269294E+03    0.56980E-04   -0.29388E-04 19470   0.883E-02    0.594E+00
DAV:  31    -0.400792213781E+03    0.10555E-02   -0.23130E-04 19960   0.259E-01    0.579E+00
DAV:  32    -0.400788573373E+03    0.36404E-02   -0.14296E-03 19980   0.302E-01    0.493E+00
DAV:  33    -0.400786856670E+03    0.17167E-02   -0.64501E-04 20380   0.168E-01    0.461E+00
DAV:  34    -0.400786568214E+03    0.28846E-03   -0.10573E-04 22170   0.483E-02    0.458E+00
DAV:  35    -0.400785304790E+03    0.12634E-02   -0.10289E-04 16550   0.134E-01    0.429E+00
DAV:  36    -0.400784168581E+03    0.11362E-02   -0.17727E-04 17550   0.186E-01    0.403E+00
DAV:  37    -0.400783947088E+03    0.22149E-03   -0.76819E-05 19840   0.105E-01    0.390E+00
DAV:  38    -0.400783787393E+03    0.15970E-03   -0.11673E-04 18280   0.114E-01    0.376E+00
DAV:  39    -0.400780735740E+03    0.30517E-02   -0.10299E-03 17170   0.442E-01    0.302E+00
DAV:  40    -0.400779588619E+03    0.11471E-02   -0.48499E-04 20340   0.170E-01    0.278E+00
DAV:  41    -0.400779559429E+03    0.29190E-04   -0.10336E-04 18250   0.711E-02    0.279E+00
DAV:  42    -0.400777227294E+03    0.23321E-02   -0.76670E-04 17170   0.316E-01    0.236E+00
DAV:  43    -0.400776392340E+03    0.83495E-03   -0.30537E-04 20960   0.148E-01    0.219E+00
DAV:  44    -0.400776169065E+03    0.22327E-03   -0.69073E-05 19190   0.638E-02    0.210E+00
DAV:  45    -0.400775197180E+03    0.97188E-03   -0.22736E-04 16610   0.157E-01    0.190E+00
DAV:  46    -0.400772648540E+03    0.25486E-02   -0.34644E-03 17660   0.636E-01    0.108E+00
DAV:  47    -0.400772607990E+03    0.40550E-04   -0.99128E-04 21270   0.153E-01    0.909E-01
DAV:  48    -0.400772591425E+03    0.16565E-04   -0.11870E-04 19140   0.670E-02    0.899E-01
DAV:  49    -0.400772384984E+03    0.20644E-03   -0.60676E-05 14690   0.631E-02    0.832E-01
DAV:  50    -0.400772106105E+03    0.27888E-03   -0.20254E-04 18120   0.131E-01    0.682E-01
DAV:  51    -0.400771737836E+03    0.36827E-03   -0.40746E-04 17240   0.190E-01    0.484E-01
DAV:  52    -0.400771781268E+03   -0.43432E-04   -0.13163E-04 17220   0.116E-01    0.578E-01
DAV:  53    -0.400771618454E+03    0.16281E-03   -0.86535E-05 17070   0.114E-01    0.485E-01
DAV:  54    -0.400771481563E+03    0.13689E-03   -0.10528E-04 17770   0.132E-01    0.408E-01
DAV:  55    -0.400771346295E+03    0.13527E-03   -0.23990E-04 17520   0.175E-01    0.296E-01
DAV:  56    -0.400771326373E+03    0.19922E-04   -0.80467E-05 20110   0.467E-02    0.281E-01
DAV:  57    -0.400771282176E+03    0.44197E-04   -0.27329E-04 15880   0.119E-01    0.225E-01
DAV:  58    -0.400771271891E+03    0.10285E-04   -0.47487E-05 17210   0.577E-02    0.198E-01
DAV:  59    -0.400771264578E+03    0.73132E-05   -0.35077E-06  9070   0.173E-02    0.171E-01
DAV:  60    -0.400771252377E+03    0.12201E-04   -0.82952E-06 11430   0.303E-02    0.156E-01
DAV:  61    -0.400771253675E+03   -0.12982E-05   -0.40606E-06  8380   0.228E-02
   1 F= -.40077125E+03 E0= -.40075871E+03  d E =-.250954E-01

The lowest states of the two searches for Ba2Ta4Ga11, in the potential:
group  atoms  Å³/atom  meV/atom
C2/m      17    20.82       0.0
P1        17    20.85      16.0
P1        34    20.94      18.2
P-1       34    20.89      22.4
P-1       17    19.72      22.4
Cm        17    20.63      22.9
P1        34    21.06      24.2
P1        34    20.39      25.7
P1        34    20.82      26.2
P1        34    20.97      27.3
Cm        17    21.14      29.7
P1        17    20.36      29.8

The lowest of them:
C2/m; a 14.554, b 3.870, c 13.890, α 90.0, β 115.2, γ 90.0
Ba 4i 0.167 0.500 0.585
Ta 4i 0.009 0.000 0.864
Ta 4i 0.828 0.500 0.048
Ga 4i 0.194 0.000 0.815
Ga 2b 0.000 0.500 0.000
Ga 4i 0.643 0.000 0.243
Ga 4i 0.917 0.000 0.637
Ga 4i 0.655 0.500 0.090
Ga 4i 0.043 0.500 0.736
Ba has 13 neighbours at 3.30–4.47 Å (uncounted ones from 4.14); Ta has 11 neighbours at 2.73–2.95 Å (uncounted ones from 2.99); Ga has 5 to 11 neighbours at 2.62–3.61 Å (uncounted ones from 2.80).

The lowest states of the two searches for Ba2Ta4Ga13, in the potential:
group  atoms  Å³/atom  meV/atom
R3c       38    20.02       0.0
R3c       38    20.02       0.0
C2/c      38    19.71       3.1
C2/c      38    19.71       3.1
P1        38    19.98       4.9
P1        38    19.98       4.9
P1        38    19.92      12.2
Amm2      19    20.20      14.4
P1        57    19.98      17.4
P-1       19    19.99      17.4
P3        57    19.98      21.1
P1        57    20.00      23.7

The lowest of them:
R3c; a 9.810, b 9.810, c 27.380, α 90.0, β 90.0, γ 120.0
Ba 6a 0.667 0.333 0.007
Ba 6a 0.333 0.667 0.205
Ta 18b 0.450 0.444 0.106
Ta 6a 0.667 0.333 0.139
Ga 18b 0.624 0.588 0.188
Ga 6a 0.333 0.667 0.076
Ga 18b 0.578 0.622 0.024
Ga 18b 0.487 0.446 0.285
Ga 18b 0.185 0.291 0.262
Ba has 7 or 8 neighbours at 3.34–3.93 Å (uncounted ones from 3.48); Ta has 12 or 14 neighbours at 2.63–3.99 Å; Ga has 4 to 8 neighbours at 2.63–3.57 Å (uncounted ones from 2.64).

The lowest states of the two searches for BaTa4Ga9, in the potential:
group  atoms  Å³/atom  meV/atom
P1        56    18.95       0.0
P1        56    18.85       2.7
P1        56    18.84       3.6
Cm        28    18.85      10.9
P-1       28    18.73      11.1
Cm        28    18.72      11.3
Cm        28    18.84      12.2
P-1       14    18.84      12.3
Cm        14    18.95      13.8
P-1       28    18.75      13.8
P1        28    18.71      20.8
P1        28    18.98      27.1

The lowest of them:
P1; a 5.606, b 11.125, c 17.184, α 94.6, β 96.6, γ 90.8
Ba 0.440 0.910 0.273
Ba 0.997 0.889 0.099
Ba 0.161 0.412 0.295
Ba 0.710 0.388 0.099
Ta 0.264 0.619 0.982
Ta 0.383 0.700 0.626
Ta 0.417 0.949 0.622
Ta 0.181 0.596 0.763
Ta 0.812 0.675 0.394
Ta 0.918 0.958 0.628
Ta 0.882 0.707 0.622
Ta 0.711 0.847 0.766
Ta 0.268 0.129 0.982
Ta 0.386 0.200 0.628
Ta 0.379 0.451 0.622
Ta 0.195 0.097 0.764
Ta 0.812 0.175 0.396
Ta 0.885 0.457 0.627
Ta 0.884 0.206 0.620
Ta 0.681 0.347 0.767
Ga 0.491 0.734 0.874
Ga 0.494 0.986 0.873
Ga 0.674 0.593 0.741
Ga 0.096 0.562 0.504
Ga 0.585 0.563 0.506
Ga 0.399 0.876 0.997
Ga 0.308 0.682 0.382
Ga 0.186 0.585 0.141
Ga 0.580 0.587 0.254
Ga 0.985 0.981 0.882
Ga 0.982 0.741 0.881
Ga 0.198 0.843 0.741
Ga 0.601 0.817 0.504
Ga 0.112 0.815 0.507
Ga 0.779 0.632 0.998
Ga 0.898 0.924 0.386
Ga 0.542 0.718 0.117
Ga 0.957 0.717 0.247
Ga 0.492 0.241 0.882
Ga 0.482 0.483 0.879
Ga 0.689 0.094 0.741
Ga 0.113 0.063 0.508
Ga 0.597 0.059 0.503
Ga 0.220 0.375 0.996
Ga 0.308 0.165 0.383
Ga 0.543 0.064 0.117
Ga 0.956 0.096 0.248
Ga 0.965 0.482 0.878
Ga 0.972 0.237 0.875
Ga 0.173 0.343 0.740
Ga 0.585 0.315 0.508
Ga 0.101 0.317 0.503
Ga 0.783 0.120 0.999
Ga 0.734 0.424 0.389
Ga 0.188 0.203 0.141
Ga 0.584 0.229 0.255
Ba has 8 to 11 neighbours at 3.01–4.09 Å (uncounted ones from 3.44); Ta has 10 to 12 neighbours at 2.63–4.09 Å (uncounted ones from 2.92); Ga has 3 to 8 neighbours at 2.56–3.80 Å (uncounted ones from 2.64).

The lowest of them:
R3m; a 13.244, b 13.244, c 10.394, α 90.0, β 90.0, γ 120.0
Ba 9b 0.172 0.828 0.367
Ba 3a 0.000 0.000 0.878
Ta 3a 0.000 0.000 0.545
Ta 9b 0.271 0.135 0.137
Ga 9b 0.919 0.081 0.371
Ga 9b 0.071 0.929 0.147
Ga 9b 0.792 0.896 0.654
Ga 18c 0.577 0.640 0.634
Ba has 18 or 19 neighbours at 3.24–4.35 Å; Ta has 9 or 10 neighbours at 2.60–4.11 Å; Ga has 4 to 6 neighbours at 2.60–3.54 Å (uncounted ones from 2.78, among them Ga).

The lowest states of the two searches for Ba4Ta4Ga17, in the potential:
group  atoms  Å³/atom  meV/atom
P-1       50    23.02       0.0
P1        50    22.31       1.2
P1        50    22.09       2.3
P1        50    22.62       2.5
P1        50    22.49       3.8
P1        50    22.33       4.2
P1        50    22.12       5.5
P-1       50    22.32       5.9
P-1       50    22.34       6.0
P1        50    22.31       6.5
P1        50    22.28       9.7
P1        50    22.40      10.3

The lowest of them:
P-1; a 8.937, b 11.385, c 12.731, α 109.8, β 96.3, γ 104.7
Ba 2i 0.083 0.306 0.936
Ba 2i 0.924 0.503 0.666
Ba 2i 0.442 0.188 0.549
Ba 2i 0.612 0.014 0.840
Ta 2i 0.047 0.862 0.792
Ta 2i 0.480 0.297 0.064
Ta 2i 0.467 0.643 0.703
Ta 2i 0.998 0.203 0.445
Ga 1a 0.000 0.000 0.000
Ga 2i 0.119 0.248 0.667
Ga 2i 0.281 0.068 0.931
Ga 2i 0.294 0.477 0.792
Ga 2i 0.257 0.266 0.357
Ga 1b 0.000 0.000 0.500
Ga 2i 0.910 0.002 0.699
Ga 2i 0.611 0.501 0.798
Ga 2i 0.725 0.319 0.801
Ga 2i 0.713 0.220 0.145
Ga 2i 0.756 0.266 0.370
Ga 2i 0.807 0.160 0.629
Ga 2i 0.430 0.250 0.835
Ga 2i 0.226 0.427 0.567
Ga 1e 0.500 0.500 0.000
Ga 2i 0.228 0.023 0.701
Ga 2i 0.226 0.230 0.147
Ga 1h 0.500 0.500 0.500
Ga 2i 0.232 0.635 0.983
Ba has 17 to 21 neighbours at 3.26–5.02 Å (uncounted ones from 3.94); Ta has 8 to 10 neighbours at 2.61–3.78 Å (uncounted ones from 2.95); Ga has 2 to 9 neighbours at 2.52–3.96 Å (uncounted ones from 2.69).

The lowest states of the two searches for Ba3Ta4Ga15, in the potential:
group  atoms  Å³/atom  meV/atom
P1        22    21.11       0.0
P1        44    21.49       3.8
P1        44    21.58       8.9
P1        44    21.52      12.5
P1        44    21.55      12.6
P1        44    21.70      13.6
P1        44    21.50      14.2
P1        44    21.28      15.2
P1        22    21.22      15.8
P1        22    21.31      24.6
P1        44    20.78      25.2
P1        22    21.14      27.7

The lowest of them:
P1; a 5.600, b 5.619, c 15.527, α 84.2, β 80.3, γ 75.1
Ba 0.786 0.860 0.356
Ba 0.115 0.299 0.211
Ba 0.317 0.954 0.995
Ta 0.231 0.272 0.486
Ta 0.154 0.204 0.737
Ta 0.808 0.472 0.867
Ta 0.889 0.541 0.615
Ga 0.960 0.019 0.608
Ga 0.308 0.464 0.876
Ga 0.800 0.927 0.134
Ga 0.518 0.934 0.583
Ga 0.530 0.815 0.767
Ga 0.629 0.272 0.744
Ga 0.486 0.676 0.190
Ga 0.621 0.343 0.050
Ga 0.074 0.728 0.740
Ga 0.436 0.461 0.340
Ga 0.745 0.334 0.469
Ga 0.418 0.461 0.610
Ga 0.936 0.605 0.013
Ga 0.228 0.778 0.473
Ga 0.860 0.971 0.879
Ba has 8 to 14 neighbours at 3.21–4.12 Å (uncounted ones from 3.59); Ta has 9 neighbours at 2.61–3.78 Å (uncounted ones from 2.92); Ga has 4 to 9 neighbours at 2.52–3.98 Å (uncounted ones from 2.73).

The lowest states of the two searches for Ta4Ga9, in the potential:
group  atoms  Å³/atom  meV/atom
C2/m      13    15.92       0.0
C2/c      26    15.95      31.1
Cm        13    15.97      36.7
C2        26    15.98      40.2
C2        26    15.96      40.7
P1        26    16.13      43.0
P-1       13    16.89      58.1
C2/m      13    16.08      61.4
Cm        13    16.17      65.4
C2        13    16.97      73.3
Pm        26    16.21      75.6
P-1       13    16.87      76.7

The lowest of them:
C2/m; a 9.450, b 3.755, c 11.879, α 90.0, β 100.9, γ 90.0
Ta 4i 0.885 0.500 0.850
Ta 4i 0.839 0.000 0.446
Ga 2a 0.000 0.000 0.000
Ga 4i 0.693 0.000 0.923
Ga 4i 0.917 0.000 0.224
Ga 4i 0.706 0.500 0.310
Ga 4i 0.534 0.000 0.387
Ta has 12 neighbours at 2.64–3.07 Å; Ga has 4 to 10 neighbours at 2.64–3.06 Å (uncounted ones from 2.73).

The lowest states of the two searches for Ta4Ga7, in the potential:
group  atoms  Å³/atom  meV/atom
Cm        11    16.08       0.0
C2/m      22    16.09      11.2
C2/m      11    16.17      12.0
Cm        22    16.08      13.7
Cm        22    16.10      14.2
P21/m     22    16.18      14.4
Cm        11    16.64      15.3
C2/m      11    16.13      15.8
Pbam      22    17.20      18.5
C2/m      22    16.66      25.4
Pm        22    16.22      29.2
P-1       11    17.22      32.2

The lowest of them:
Cm; a 9.428, b 3.707, c 10.321, α 90.0, β 101.4, γ 90.0
Ta 2a 0.264 0.000 0.927
Ta 2a 0.036 0.500 0.809
Ta 2a 0.189 0.000 0.274
Ta 2a 0.101 0.000 0.618
Ga 2a 0.205 0.500 0.091
Ga 2a 0.454 0.000 0.189
Ga 2a 0.313 0.500 0.734
Ga 2a 0.377 0.000 0.542
Ga 2a 0.154 0.500 0.451
Ga 2a 0.491 0.500 0.002
Ga 2a 0.418 0.500 0.363
Ta has 11 to 14 neighbours at 2.64–3.71 Å (uncounted ones from 3.02); Ga has 4 to 10 neighbours at 2.64–3.18 Å (uncounted ones from 2.75).
